# Carrier masses: Si3Sn2Se9O, polymorph F1-6

The nominal charges in Si3Sn2Se9O are Si +4, Sn +4, Se -2 and O -2.

Band edges (VASP, r²SCAN without spin–orbit coupling; interpolated by BoltzTraP2)
| State | Share that it stands for at 300 K | k-points | Valence top (eV) | Conduction bottom (eV) | Gap (eV) | Fit's miss at held-out points (meV) |
| --- | --- | --- | --- | --- | --- | --- |
| F1-6 | 1.00 | 91 | 1.783 | 3.482 | 1.699 | 1.8 |

Effective masses at 300 K and a net doping of 10¹⁷ per cm³, in mₑ (BoltzTraP2; the conductivity mass is the harmonic mean of three perpendicular axes; k and [u v w], a lattice direction within 8°, refer to the cell that was run, which may be oblique and unlike the conventional one, and directions in round brackets are Cartesian in its frame; ± is the largest change with a tenth of the k-points left out)
| State | Carriers | Edge's character in the run that relaxed the cell | Edge at k | Valleys there, with spin | Band's width (eV) | Conductivity mass | Lightest | Heaviest | Density-of-states mass |
| --- | --- | --- | --- | --- | --- | --- | --- | --- | --- |
| F1-6 | holes | Se p 95% | (0.5, 0.25, 0.5), in a valley that is flat to 3 meV as far as (0.5, 0.5, 0.5) | 2 | 0.21 | 8.7 ± 0.4 | 4.1 along [1 0 0] | over 30 along [1 2 1] | 5.6 |
| F1-6 | electrons | Se p 54%, Sn s 22%, Se s 13% | (0, 0, 0) | 2 | 0.27 | 0.930 ± 0.016 | 0.69 along [−2 0 1] | 1.2 along (0.71, 0.22, 0.67) | 0.70 |

The undoped crystal, with the gap for atoms at rest widened by 0.93 eV, as the dielectric-dependent hybrid of r²SCAN widens it
| State | T (K) | Gap (eV) | N_c (per cm³) | N_v (per cm³) | Carriers of each kind (per cm³) |
| --- | --- | --- | --- | --- | --- |
| F1-6 | 300 | 2.62 | 1.5×10¹⁹ | 3.3×10²⁰ | 0.0064 |
| F1-6 | 600 | 2.62 | 7.8×10¹⁹ | 7.2×10²⁰ | 2.3×10⁹ |
| F1-6 | 900 | 2.62 | 2.0×10²⁰ | 1.2×10²¹ | 2.2×10¹³ |

The doped crystal at 300 K with one time between collisions (none for a conductivity mass over 3, and no Hall factor across an axis with such a mass)
| State | Carriers | Hall factor at 10¹⁷, for a field along the lightest, middle and heaviest axes |
| --- | --- | --- |
| F1-6 | electrons | 1.32, 1.20, 1.22 |

No mobility from the Boltzmann equation
For holes: The holes' conductivity mass is over 3 electron masses, so they would go only about an atomic spacing between collisions, and band transport doesn't describe them.
For electrons: It would need the static permittivity and the elastic constants of this cell from DFT.

Wall time and hardware
VASP, r²SCAN, the density and the bands at 91 k-points, with their fit; 45 atoms; 9219 s on 16 CPUs (AMD EPYC)
BoltzTraP2, four fits of the bands with their transport sums; 45 atoms; 9 s on 4 CPUs (AMD EPYC)
BoltzTraP2, one fit with the sums for the Hall factor; 45 atoms; 8 s on 16 CPUs (AMD EPYC)
